# A search for the first decomposition for S1: ZrBClO3

Its self-consistent runs, the preliminary ones and those for corrections included. Energies and band edges depend on the cutoff and k-points, and different programs and functionals share no zero
| Program | Functional | Cutoff (eV) | Cell | Å³/atom | k-points | Energy (eV) | Pressure (GPa) | Largest force (eV/Å) |
| --- | --- | --- | --- | --- | --- | --- | --- | --- |
| VASP | r2scan+rvv10 (spin) | 500 | Zr2Cl8 | 30.269 | 8 | −115.90054 |  | 0.0500 |
| VASP | r2scan+rvv10 | 600 | Zr2Cl8 | 27.317 | 7 | −116.04736 | −0.032 | 0.0088 |
| VASP | r2scan+rvv10 | 600 | Zr2Cl8 | 27.317 | 26 | −116.05313 | 0.021 | 0.0056 |
| VASP | r2scan+rvv10 (spin) | 500 | Zr4O8 | 11.830 | 14 | −189.12728 |  | 0.0606 |
| VASP | r2scan+rvv10 | 600 | Zr4O8 | 11.688 | 10 | −189.20289 | 0.127 | 0.0070 |
| VASP | r2scan+rvv10 | 600 | Zr4O8 | 11.688 | 50 | −189.20403 | 0.124 | 0.0074 |
| VASP | r2scan+rvv10 (spin) | 500 | Zr1B2 | 10.289 | 21 | −42.17454 |  | 0.0000 |
| VASP | r2scan+rvv10 | 600 | Zr1B2 | 10.254 | 32 | −42.24086 | 0.047 | 0.0000 |
| VASP | r2scan+rvv10 (spin) | 500 | Zr1B2 | 10.254 | 70 | −42.22616 |  | 0.0000 |
| VASP | r2scan+rvv10 | 500 | Zr1B2 | 10.254 | 70 | −42.22616 |  | 0.0000 |
| VASP | r2scan+rvv10 | 600 | Zr1B2 | 10.254 | 264 | −42.24924 | −0.011 | 0.0000 |
| VASP | r2scan+rvv10 (spin) | 500 | Zr6Cl24 | 29.831 | 4 | −347.73479 |  | 0.1043 |
| VASP | r2scan+rvv10 | 600 | Zr6Cl24 | 27.219 | 3 | −348.13516 | 0.001 | 0.0032 |
| VASP | r2scan+rvv10 | 600 | Zr6Cl24 | 27.219 | 12 | −348.14285 | 0.065 | 0.0046 |
| VASP | r2scan+rvv10 (spin) | 500 | Zr8O16 | 11.287 | 8 | −378.10978 |  | 0.0473 |
| VASP | r2scan+rvv10 | 600 | Zr8O16 | 11.224 | 8 | −378.23783 | 0.026 | 0.0039 |
| VASP | r2scan+rvv10 | 600 | Zr8O16 | 11.224 | 24 | −378.24085 | 0.035 | 0.0073 |
